# Phonons of K in DFT: Cs7K6Rb7Tl7N9

Calculated with VASP (r²SCAN+rVV10) and phonopy.

## The displacements

| Run | Atom | Displacement (Å) | Energy above the undisplaced cell (meV) | Restoring force over displacement (eV/Å²) | Electronic steps |
| --- | --- | --- | --- | --- | --- |
| 1 | K 1 | −0.0000 −0.0063 −0.0190 | 0.09 | 0.448 | 8 |
| 2 | K 1 | 0.0000 0.0063 0.0190 | 0.09 | 0.449 | 9 |

## The run that the report quotes

```
DAV:   3    -0.106037439521E+03   -0.10970E-01   -0.74482E-03  2320   0.453E-01    0.117E+00
DAV:   4    -0.106039668296E+03   -0.22288E-02   -0.25330E-03  3136   0.263E-01    0.345E-01
DAV:   5    -0.106039703817E+03   -0.35520E-04   -0.22254E-04  2248   0.830E-02    0.162E-01
DAV:   6    -0.106039766370E+03   -0.62553E-04   -0.48451E-05  2704   0.296E-02    0.485E-02
DAV:   7    -0.106039763211E+03    0.31589E-05   -0.42531E-06  2232   0.143E-02    0.707E-03
DAV:   8    -0.106039764181E+03   -0.96993E-06   -0.75419E-07  1656   0.562E-03    0.180E-03
DAV:   9    -0.106039764281E+03   -0.99846E-07   -0.10767E-07  1328   0.403E-03
   1 F= -.10603976E+03 E0= -.10600332E+03  d E =-.728926E-01
```

```
  FREE ENERGIE OF THE ION-ELECTRON SYSTEM (eV)
  ---------------------------------------------------
  free  energy   TOTEN  =      -106.03976428 eV

  energy  without entropy=     -105.96687166  energy(sigma->0) =     -106.00331797
 POSITION                                       TOTAL-FORCE (eV/Angst)
 -----------------------------------------------------------------------------------
     -0.00000     -3.34229    -10.02688         0.000020     -0.002828     -0.008525
     -6.69724    -10.04586    -10.04586        -0.000016      0.001710      0.001209
     -6.69724     -6.69724     -6.69724         0.000016     -0.000820      0.000764
     -6.69724     -3.34862     -3.34862        -0.000461      0.000282      0.000013
     -6.69724     -3.34862    -10.04586         0.001298     -0.000033      0.001209
     -3.34862    -10.04586     -6.69724        -0.001210     -0.000026      0.001144
     -3.34862     -6.69724     -3.34862         0.000440      0.000361     -0.000080
     -3.34862     -6.69724    -10.04586         0.000411      0.000427     -0.000084
     -3.34862     -3.34862     -6.69724        -0.001253     -0.000048      0.001179
      0.00000    -10.04586     -3.34862         0.001219     -0.000012      0.001239
     -0.00000    -10.04586    -10.04586        -0.000444      0.000225     -0.000005
      0.00000     -6.69724     -6.69724        -0.000026     -0.000861      0.000758
     -0.00000     -3.34862     -3.34862         0.000006      0.001623      0.001182
 -----------------------------------------------------------------------------------
    total drift:                               -0.000042     -0.000092     -0.000001
```

## Frequencies at the wave vectors that the supercell holds, in THz

(0.462, −0.154, −0.231): 1.11 1.65 2.24

(−0.077, −0.308, −0.462): 1.39 1.64 2.15

Further known sources of error: the electrons' incomplete convergence; the form of the fit or interpolation.
